# Tests for magnetic moments: Zn3BP3O12

The nominal charges in Zn3BP3O12 are Zn +2, B +3, P +5 and O -2.

Our DFT code, spin-polarised r²SCAN, polymorph S13, seeded moments: parallel (some lines and columns)
Crystal: 19 atoms, lattice volume = 207.926 Å³
Starting moments: Σ|m| = 19 μB on 19 of 19 sites
SCF iter   1: F=-19232.002201 eV  dr2=2.88e1  M=0.000 μB ∫|m|=1.654 μB
SCF iter   2: F=-19241.496071 eV  dr2=9.44e0  M=0.000 μB ∫|m|=1.127 μB
SCF iter  10: F=-19244.661298 eV  dr2=1.03e-5  M=0.000 μB ∫|m|=0.057 μB
SCF iter  18: F=-19244.661551 eV  dr2=3.43e-10  M=0.000 μB ∫|m|=0.000 μB
SCF converged after 18 iterations
Magnetization: 0.0000 μB (63.0000 up, 63.0000 down)
Absolute magnetization: 0.0000 μB (∫|ρ↑−ρ↓|, with the PAW one-centre terms)
E sigma→0 (E₀):  -19244.661551 eV

Our DFT code, spin-polarised r²SCAN, polymorph S13, seeded moments: opposed 1 (some lines and columns)
Crystal: 19 atoms, lattice volume = 207.926 Å³
Starting moments: Σ|m| = 19 μB on 19 of 19 sites
SCF iter   1: F=-19231.660471 eV  dr2=2.83e1  M=0.000 μB ∫|m|=3.056 μB
SCF iter   2: F=-19241.120905 eV  dr2=9.38e0  M=0.000 μB ∫|m|=2.500 μB
SCF iter  10: F=-19244.660807 eV  dr2=8.20e-6  M=0.000 μB ∫|m|=0.093 μB
SCF iter  19: F=-19244.661551 eV  dr2=6.08e-11  M=0.000 μB ∫|m|=0.000 μB
SCF converged after 19 iterations
Magnetization: 0.0000 μB (63.0000 up, 63.0000 down)
Absolute magnetization: 0.0000 μB (∫|ρ↑−ρ↓|, with the PAW one-centre terms)
E sigma→0 (E₀):  -19244.661551 eV

Our DFT code, spin-polarised r²SCAN, polymorph S13, seeded moments: opposed 2 (some lines and columns)
Crystal: 19 atoms, lattice volume = 207.926 Å³
Starting moments: Σ|m| = 19 μB on 19 of 19 sites
SCF iter   1: F=-19231.687493 eV  dr2=2.84e1  M=0.000 μB ∫|m|=2.750 μB
SCF iter   2: F=-19241.178876 eV  dr2=9.38e0  M=0.000 μB ∫|m|=2.222 μB
SCF iter  10: F=-19244.660857 eV  dr2=7.39e-6  M=0.000 μB ∫|m|=0.087 μB
SCF iter  19: F=-19244.661551 eV  dr2=6.42e-11  M=0.000 μB ∫|m|=0.000 μB
SCF converged after 19 iterations
Magnetization: 0.0000 μB (63.0000 up, 63.0000 down)
Absolute magnetization: 0.0000 μB (∫|ρ↑−ρ↓|, with the PAW one-centre terms)
E sigma→0 (E₀):  -19244.661551 eV

Our DFT code, spin-polarised r²SCAN, polymorph S14, seeded moments: parallel (some lines and columns)
Crystal: 38 atoms, lattice volume = 433.705 Å³
Starting moments: Σ|m| = 38 μB on 38 of 38 sites
SCF iter   1: F=-38463.131461 eV  dr2=5.88e1  M=0.000 μB ∫|m|=3.353 μB
SCF iter   2: F=-38482.961598 eV  dr2=1.87e1  M=0.000 μB ∫|m|=2.302 μB
SCF iter  10: F=-38489.305002 eV  dr2=2.34e-5  M=0.000 μB ∫|m|=0.117 μB
SCF iter  18: F=-38489.305520 eV  dr2=8.21e-10  M=0.000 μB ∫|m|=0.000 μB
SCF converged after 18 iterations
Magnetization: 0.0000 μB (126.0000 up, 126.0000 down)
Absolute magnetization: 0.0000 μB (∫|ρ↑−ρ↓|, with the PAW one-centre terms)
E sigma→0 (E₀):  -38489.305520 eV

Our DFT code, spin-polarised r²SCAN, polymorph S14, seeded moments: opposed 1 (some lines and columns)
Crystal: 38 atoms, lattice volume = 433.705 Å³
Starting moments: Σ|m| = 38 μB on 38 of 38 sites
SCF iter   1: F=-38462.642579 eV  dr2=5.78e1  M=0.000 μB ∫|m|=5.995 μB
SCF iter   2: F=-38482.317851 eV  dr2=1.85e1  M=0.000 μB ∫|m|=4.898 μB
SCF iter  10: F=-38489.303830 eV  dr2=2.91e-5  M=0.000 μB ∫|m|=0.202 μB
SCF iter  19: F=-38489.305520 eV  dr2=1.27e-10  M=0.000 μB ∫|m|=0.000 μB
SCF converged after 19 iterations
Magnetization: 0.0000 μB (126.0000 up, 126.0000 down)
Absolute magnetization: 0.0000 μB (∫|ρ↑−ρ↓|, with the PAW one-centre terms)
E sigma→0 (E₀):  -38489.305520 eV

Our DFT code, spin-polarised r²SCAN, polymorph S14, seeded moments: opposed 2 (some lines and columns)
Crystal: 38 atoms, lattice volume = 433.705 Å³
Starting moments: Σ|m| = 38 μB on 38 of 38 sites
SCF iter   1: F=-38462.750010 eV  dr2=5.79e1  M=0.000 μB ∫|m|=5.229 μB
SCF iter   2: F=-38482.432466 eV  dr2=1.86e1  M=0.000 μB ∫|m|=4.227 μB
SCF iter  10: F=-38489.303975 eV  dr2=2.21e-5  M=0.000 μB ∫|m|=0.183 μB
SCF iter  19: F=-38489.305520 eV  dr2=6.60e-11  M=0.000 μB ∫|m|=0.000 μB
SCF converged after 19 iterations
Magnetization: 0.0000 μB (126.0000 up, 126.0000 down)
Absolute magnetization: 0.0000 μB (∫|ρ↑−ρ↓|, with the PAW one-centre terms)
E sigma→0 (E₀):  -38489.305520 eV

Our DFT code, spin-polarised r²SCAN, polymorph S16, seeded moments: parallel (some lines and columns)
Crystal: 57 atoms, lattice volume = 636.173 Å³
Starting moments: Σ|m| = 57 μB on 57 of 57 sites
SCF iter   1: F=-57694.083715 eV  dr2=8.93e1  M=0.000 μB ∫|m|=4.994 μB
SCF iter   2: F=-57724.025655 eV  dr2=2.88e1  M=0.000 μB ∫|m|=3.430 μB
SCF iter  10: F=-57733.941448 eV  dr2=3.42e-5  M=0.000 μB ∫|m|=0.177 μB
SCF iter  18: F=-57733.942241 eV  dr2=1.18e-9  M=0.000 μB ∫|m|=0.000 μB
SCF converged after 18 iterations
Magnetization: 0.0000 μB (189.0000 up, 189.0000 down)
Absolute magnetization: 0.0000 μB (∫|ρ↑−ρ↓|, with the PAW one-centre terms)
E sigma→0 (E₀):  -57733.942241 eV

Our DFT code, spin-polarised r²SCAN, polymorph S16, seeded moments: opposed 1 (some lines and columns)
Crystal: 57 atoms, lattice volume = 636.173 Å³
Starting moments: Σ|m| = 57 μB on 57 of 57 sites
SCF iter   1: F=-57693.261282 eV  dr2=8.79e1  M=0.000 μB ∫|m|=8.595 μB
SCF iter   2: F=-57723.028176 eV  dr2=2.86e1  M=0.000 μB ∫|m|=7.015 μB
SCF iter  10: F=-57733.939607 eV  dr2=5.32e-5  M=0.000 μB ∫|m|=0.302 μB
SCF iter  19: F=-57733.942241 eV  dr2=3.08e-10  M=0.000 μB ∫|m|=0.000 μB
SCF converged after 19 iterations
Magnetization: 0.0000 μB (189.0000 up, 189.0000 down)
Absolute magnetization: 0.0000 μB (∫|ρ↑−ρ↓|, with the PAW one-centre terms)
E sigma→0 (E₀):  -57733.942241 eV

Our DFT code, spin-polarised r²SCAN, polymorph S16, seeded moments: opposed 2 (some lines and columns)
Crystal: 57 atoms, lattice volume = 636.173 Å³
Starting moments: Σ|m| = 57 μB on 57 of 57 sites
SCF iter   1: F=-57693.585250 eV  dr2=8.77e1  M=0.000 μB ∫|m|=8.526 μB
SCF iter   2: F=-57723.121682 eV  dr2=2.87e1  M=0.000 μB ∫|m|=6.907 μB
SCF iter  10: F=-57733.939595 eV  dr2=5.00e-5  M=0.000 μB ∫|m|=0.304 μB
SCF iter  19: F=-57733.942241 eV  dr2=1.77e-10  M=0.000 μB ∫|m|=0.000 μB
SCF converged after 19 iterations
Magnetization: 0.0000 μB (189.0000 up, 189.0000 down)
Absolute magnetization: 0.0000 μB (∫|ρ↑−ρ↓|, with the PAW one-centre terms)
E sigma→0 (E₀):  -57733.942241 eV

Our DFT code, spin-polarised r²SCAN, polymorph S17, seeded moments: parallel (some lines and columns)
Crystal: 57 atoms, lattice volume = 630.225 Å³
Starting moments: Σ|m| = 57 μB on 57 of 57 sites
SCF iter   1: F=-57694.630914 eV  dr2=8.84e1  M=0.000 μB ∫|m|=4.989 μB
SCF iter   2: F=-57724.267032 eV  dr2=2.84e1  M=0.000 μB ∫|m|=3.432 μB
SCF iter  10: F=-57733.891993 eV  dr2=3.47e-5  M=0.000 μB ∫|m|=0.178 μB
SCF iter  18: F=-57733.892796 eV  dr2=1.02e-9  M=0.000 μB ∫|m|=0.000 μB
SCF converged after 18 iterations
Magnetization: 0.0000 μB (189.0000 up, 189.0000 down)
Absolute magnetization: 0.0000 μB (∫|ρ↑−ρ↓|, with the PAW one-centre terms)
E sigma→0 (E₀):  -57733.892796 eV

Our DFT code, spin-polarised r²SCAN, polymorph S17, seeded moments: opposed 1 (some lines and columns)
Crystal: 57 atoms, lattice volume = 630.225 Å³
Starting moments: Σ|m| = 57 μB on 57 of 57 sites
SCF iter   1: F=-57693.957868 eV  dr2=8.69e1  M=0.000 μB ∫|m|=8.546 μB
SCF iter   2: F=-57723.347296 eV  dr2=2.82e1  M=0.000 μB ∫|m|=6.960 μB
SCF iter  10: F=-57733.890336 eV  dr2=3.73e-5  M=0.000 μB ∫|m|=0.292 μB
SCF iter  19: F=-57733.892796 eV  dr2=1.54e-10  M=0.000 μB ∫|m|=0.000 μB
SCF converged after 19 iterations
Magnetization: 0.0000 μB (189.0000 up, 189.0000 down)
Absolute magnetization: 0.0000 μB (∫|ρ↑−ρ↓|, with the PAW one-centre terms)
E sigma→0 (E₀):  -57733.892796 eV

Our DFT code, spin-polarised r²SCAN, polymorph S17, seeded moments: opposed 2 (some lines and columns)
Crystal: 57 atoms, lattice volume = 630.225 Å³
Starting moments: Σ|m| = 57 μB on 57 of 57 sites
SCF iter   1: F=-57694.117399 eV  dr2=8.70e1  M=0.000 μB ∫|m|=8.017 μB
SCF iter   2: F=-57723.432743 eV  dr2=2.82e1  M=0.000 μB ∫|m|=6.469 μB
SCF iter  10: F=-57733.890262 eV  dr2=5.69e-5  M=0.000 μB ∫|m|=0.294 μB
SCF iter  19: F=-57733.892796 eV  dr2=1.83e-10  M=0.000 μB ∫|m|=0.000 μB
SCF converged after 19 iterations
Magnetization: 0.0000 μB (189.0000 up, 189.0000 down)
Absolute magnetization: 0.0000 μB (∫|ρ↑−ρ↓|, with the PAW one-centre terms)
E sigma→0 (E₀):  -57733.892796 eV

Our DFT code, spin-polarised r²SCAN, polymorph S18, seeded moments: parallel (some lines and columns)
Crystal: 38 atoms, lattice volume = 423.982 Å³
Starting moments: Σ|m| = 38 μB on 38 of 38 sites
SCF iter   1: F=-38462.039853 eV  dr2=6.05e1  M=0.000 μB ∫|m|=3.345 μB
SCF iter   2: F=-38482.547693 eV  dr2=1.93e1  M=0.000 μB ∫|m|=2.299 μB
SCF iter  10: F=-38489.252629 eV  dr2=2.06e-5  M=0.000 μB ∫|m|=0.117 μB
SCF iter  18: F=-38489.253151 eV  dr2=6.67e-10  M=0.000 μB ∫|m|=0.000 μB
SCF converged after 18 iterations
Magnetization: 0.0000 μB (126.0000 up, 126.0000 down)
Absolute magnetization: 0.0000 μB (∫|ρ↑−ρ↓|, with the PAW one-centre terms)
E sigma→0 (E₀):  -38489.253151 eV

Our DFT code, spin-polarised r²SCAN, polymorph S18, seeded moments: opposed 1 (some lines and columns)
Crystal: 38 atoms, lattice volume = 423.982 Å³
Starting moments: Σ|m| = 38 μB on 38 of 38 sites
SCF iter   1: F=-38461.545939 eV  dr2=5.94e1  M=0.000 μB ∫|m|=6.022 μB
SCF iter   2: F=-38481.873828 eV  dr2=1.92e1  M=0.000 μB ∫|m|=4.928 μB
SCF iter  10: F=-38489.251414 eV  dr2=3.12e-5  M=0.000 μB ∫|m|=0.204 μB
SCF iter  19: F=-38489.253151 eV  dr2=1.66e-10  M=0.000 μB ∫|m|=0.000 μB
SCF converged after 19 iterations
Magnetization: 0.0000 μB (126.0000 up, 126.0000 down)
Absolute magnetization: 0.0000 μB (∫|ρ↑−ρ↓|, with the PAW one-centre terms)
E sigma→0 (E₀):  -38489.253151 eV

Our DFT code, spin-polarised r²SCAN, polymorph S18, seeded moments: opposed 2 (some lines and columns)
Crystal: 38 atoms, lattice volume = 423.982 Å³
Starting moments: Σ|m| = 38 μB on 38 of 38 sites
SCF iter   1: F=-38461.610514 eV  dr2=5.96e1  M=0.000 μB ∫|m|=5.170 μB
SCF iter   2: F=-38482.001845 eV  dr2=1.92e1  M=0.000 μB ∫|m|=4.167 μB
SCF iter  10: F=-38489.251509 eV  dr2=3.14e-5  M=0.000 μB ∫|m|=0.190 μB
SCF iter  19: F=-38489.253151 eV  dr2=1.44e-10  M=0.000 μB ∫|m|=0.000 μB
SCF converged after 19 iterations
Magnetization: 0.0000 μB (126.0000 up, 126.0000 down)
Absolute magnetization: 0.0000 μB (∫|ρ↑−ρ↓|, with the PAW one-centre terms)
E sigma→0 (E₀):  -38489.253151 eV

Our DFT code, spin-polarised r²SCAN, polymorph S19, seeded moments: parallel (some lines and columns)
Crystal: 38 atoms, lattice volume = 434.116 Å³
Starting moments: Σ|m| = 38 μB on 38 of 38 sites
SCF iter   1: F=-38463.073743 eV  dr2=5.88e1  M=0.000 μB ∫|m|=3.350 μB
SCF iter   2: F=-38482.928455 eV  dr2=1.87e1  M=0.000 μB ∫|m|=2.308 μB
SCF iter  10: F=-38489.283856 eV  dr2=2.04e-5  M=0.000 μB ∫|m|=0.115 μB
SCF iter  18: F=-38489.284360 eV  dr2=8.10e-10  M=0.000 μB ∫|m|=0.000 μB
SCF converged after 18 iterations
Magnetization: 0.0000 μB (126.0000 up, 126.0000 down)
Absolute magnetization: 0.0000 μB (∫|ρ↑−ρ↓|, with the PAW one-centre terms)
E sigma→0 (E₀):  -38489.284360 eV

Our DFT code, spin-polarised r²SCAN, polymorph S19, seeded moments: opposed 1 (some lines and columns)
Crystal: 38 atoms, lattice volume = 434.116 Å³
Starting moments: Σ|m| = 38 μB on 38 of 38 sites
SCF iter   1: F=-38462.647611 eV  dr2=5.77e1  M=0.000 μB ∫|m|=5.808 μB
SCF iter   2: F=-38482.286048 eV  dr2=1.86e1  M=0.000 μB ∫|m|=4.761 μB
SCF iter  10: F=-38489.282599 eV  dr2=2.73e-5  M=0.000 μB ∫|m|=0.204 μB
SCF iter  19: F=-38489.284360 eV  dr2=1.55e-10  M=0.000 μB ∫|m|=0.000 μB
SCF converged after 19 iterations
Magnetization: 0.0000 μB (126.0000 up, 126.0000 down)
Absolute magnetization: 0.0000 μB (∫|ρ↑−ρ↓|, with the PAW one-centre terms)
E sigma→0 (E₀):  -38489.284360 eV

Our DFT code, spin-polarised r²SCAN, polymorph S19, seeded moments: opposed 2 (some lines and columns)
Crystal: 38 atoms, lattice volume = 434.116 Å³
Starting moments: Σ|m| = 38 μB on 38 of 38 sites
SCF iter   1: F=-38462.673010 eV  dr2=5.78e1  M=0.000 μB ∫|m|=5.321 μB
SCF iter   2: F=-38482.372954 eV  dr2=1.86e1  M=0.000 μB ∫|m|=4.319 μB
SCF iter  10: F=-38489.282692 eV  dr2=2.51e-5  M=0.000 μB ∫|m|=0.193 μB
SCF iter  19: F=-38489.284360 eV  dr2=1.94e-10  M=0.000 μB ∫|m|=0.000 μB
SCF converged after 19 iterations
Magnetization: 0.0000 μB (126.0000 up, 126.0000 down)
Absolute magnetization: 0.0000 μB (∫|ρ↑−ρ↓|, with the PAW one-centre terms)
E sigma→0 (E₀):  -38489.284360 eV

Our DFT code, spin-polarised r²SCAN, polymorph S3, seeded moments: parallel (some lines and columns)
Crystal: 19 atoms, lattice volume = 209.032 Å³
Starting moments: Σ|m| = 19 μB on 19 of 19 sites
SCF iter   1: F=-19231.755219 eV  dr2=2.93e1  M=0.000 μB ∫|m|=1.665 μB
SCF iter   2: F=-19241.581609 eV  dr2=9.35e0  M=0.000 μB ∫|m|=1.146 μB
SCF iter  10: F=-19244.745859 eV  dr2=1.10e-5  M=0.000 μB ∫|m|=0.060 μB
SCF iter  18: F=-19244.746129 eV  dr2=3.48e-10  M=0.000 μB ∫|m|=0.000 μB
SCF converged after 18 iterations
Magnetization: 0.0000 μB (63.0000 up, 63.0000 down)
Absolute magnetization: 0.0000 μB (∫|ρ↑−ρ↓|, with the PAW one-centre terms)
E sigma→0 (E₀):  -19244.746129 eV

Our DFT code, spin-polarised r²SCAN, polymorph S3, seeded moments: opposed 1 (some lines and columns)
Crystal: 19 atoms, lattice volume = 209.032 Å³
Starting moments: Σ|m| = 19 μB on 19 of 19 sites
SCF iter   1: F=-19231.457460 eV  dr2=2.88e1  M=0.000 μB ∫|m|=3.035 μB
SCF iter   2: F=-19241.214384 eV  dr2=9.29e0  M=0.000 μB ∫|m|=2.489 μB
SCF iter  10: F=-19244.745299 eV  dr2=1.11e-5  M=0.000 μB ∫|m|=0.099 μB
SCF iter  19: F=-19244.746129 eV  dr2=9.26e-11  M=0.000 μB ∫|m|=0.000 μB
SCF converged after 19 iterations
Magnetization: 0.0000 μB (63.0000 up, 63.0000 down)
Absolute magnetization: 0.0000 μB (∫|ρ↑−ρ↓|, with the PAW one-centre terms)
E sigma→0 (E₀):  -19244.746129 eV

Our DFT code, spin-polarised r²SCAN, polymorph S3, seeded moments: opposed 2 (some lines and columns)
Crystal: 19 atoms, lattice volume = 209.032 Å³
Starting moments: Σ|m| = 19 μB on 19 of 19 sites
SCF iter   1: F=-19231.600847 eV  dr2=2.87e1  M=0.000 μB ∫|m|=2.660 μB
SCF iter   2: F=-19241.301220 eV  dr2=9.28e0  M=0.000 μB ∫|m|=2.165 μB
SCF iter  10: F=-19244.745221 eV  dr2=1.64e-5  M=0.000 μB ∫|m|=0.102 μB
SCF iter  19: F=-19244.746129 eV  dr2=5.79e-11  M=0.000 μB ∫|m|=0.000 μB
SCF converged after 19 iterations
Magnetization: 0.0000 μB (63.0000 up, 63.0000 down)
Absolute magnetization: 0.0000 μB (∫|ρ↑−ρ↓|, with the PAW one-centre terms)
E sigma→0 (E₀):  -19244.746129 eV

Our DFT code, spin-polarised r²SCAN, polymorph S7, seeded moments: parallel (some lines and columns)
Crystal: 38 atoms, lattice volume = 412.383 Å³
Starting moments: Σ|m| = 38 μB on 38 of 38 sites
SCF iter   1: F=-38463.580858 eV  dr2=5.84e1  M=0.000 μB ∫|m|=3.306 μB
SCF iter   2: F=-38483.050970 eV  dr2=1.88e1  M=0.000 μB ∫|m|=2.268 μB
SCF iter  10: F=-38489.376397 eV  dr2=1.98e-5  M=0.000 μB ∫|m|=0.117 μB
SCF iter  18: F=-38489.376924 eV  dr2=6.16e-10  M=0.000 μB ∫|m|=0.000 μB
SCF converged after 18 iterations
Magnetization: 0.0000 μB (126.0000 up, 126.0000 down)
Absolute magnetization: 0.0000 μB (∫|ρ↑−ρ↓|, with the PAW one-centre terms)
E sigma→0 (E₀):  -38489.376924 eV

Our DFT code, spin-polarised r²SCAN, polymorph S7, seeded moments: opposed 1 (some lines and columns)
Crystal: 38 atoms, lattice volume = 412.383 Å³
Starting moments: Σ|m| = 38 μB on 38 of 38 sites
SCF iter   1: F=-38463.116797 eV  dr2=5.74e1  M=0.000 μB ∫|m|=5.750 μB
SCF iter   2: F=-38482.392679 eV  dr2=1.87e1  M=0.000 μB ∫|m|=4.670 μB
SCF iter  10: F=-38489.375367 eV  dr2=1.77e-5  M=0.000 μB ∫|m|=0.191 μB
SCF iter  19: F=-38489.376924 eV  dr2=1.30e-10  M=0.000 μB ∫|m|=0.000 μB
SCF converged after 19 iterations
Magnetization: 0.0000 μB (126.0000 up, 126.0000 down)
Absolute magnetization: 0.0000 μB (∫|ρ↑−ρ↓|, with the PAW one-centre terms)
E sigma→0 (E₀):  -38489.376924 eV

Our DFT code, spin-polarised r²SCAN, polymorph S7, seeded moments: opposed 2 (some lines and columns)
Crystal: 38 atoms, lattice volume = 412.383 Å³
Starting moments: Σ|m| = 38 μB on 38 of 38 sites
SCF iter   1: F=-38463.267658 eV  dr2=5.74e1  M=0.000 μB ∫|m|=5.241 μB
SCF iter   2: F=-38482.503165 eV  dr2=1.87e1  M=0.000 μB ∫|m|=4.241 μB
SCF iter  10: F=-38489.375283 eV  dr2=2.04e-5  M=0.000 μB ∫|m|=0.190 μB
SCF iter  19: F=-38489.376924 eV  dr2=1.51e-10  M=0.000 μB ∫|m|=0.000 μB
SCF converged after 19 iterations
Magnetization: 0.0000 μB (126.0000 up, 126.0000 down)
Absolute magnetization: 0.0000 μB (∫|ρ↑−ρ↓|, with the PAW one-centre terms)
E sigma→0 (E₀):  -38489.376924 eV

Our DFT code, spin-polarised r²SCAN, polymorph S9, seeded moments: parallel (some lines and columns)
Crystal: 38 atoms, lattice volume = 433.854 Å³
Starting moments: Σ|m| = 38 μB on 38 of 38 sites
SCF iter   1: F=-38462.610624 eV  dr2=5.97e1  M=0.000 μB ∫|m|=3.366 μB
SCF iter   2: F=-38482.915033 eV  dr2=1.90e1  M=0.000 μB ∫|m|=2.322 μB
SCF iter  10: F=-38489.456549 eV  dr2=2.08e-5  M=0.000 μB ∫|m|=0.121 μB
SCF iter  18: F=-38489.457100 eV  dr2=7.01e-10  M=0.000 μB ∫|m|=0.000 μB
SCF converged after 18 iterations
Magnetization: 0.0000 μB (126.0000 up, 126.0000 down)
Absolute magnetization: 0.0000 μB (∫|ρ↑−ρ↓|, with the PAW one-centre terms)
E sigma→0 (E₀):  -38489.457100 eV

Our DFT code, spin-polarised r²SCAN, polymorph S9, seeded moments: opposed 1 (some lines and columns)
Crystal: 38 atoms, lattice volume = 433.854 Å³
Starting moments: Σ|m| = 38 μB on 38 of 38 sites
SCF iter   1: F=-38462.157732 eV  dr2=5.87e1  M=0.000 μB ∫|m|=5.989 μB
SCF iter   2: F=-38482.270850 eV  dr2=1.88e1  M=0.000 μB ∫|m|=4.901 μB
SCF iter  10: F=-38489.455339 eV  dr2=3.56e-5  M=0.000 μB ∫|m|=0.207 μB
SCF iter  18: F=-38489.457100 eV  dr2=1.00e-9  M=0.000 μB ∫|m|=0.000 μB
SCF converged after 18 iterations
Magnetization: 0.0000 μB (126.0000 up, 126.0000 down)
Absolute magnetization: 0.0000 μB (∫|ρ↑−ρ↓|, with the PAW one-centre terms)
E sigma→0 (E₀):  -38489.457100 eV

Our DFT code, spin-polarised r²SCAN, polymorph S9, seeded moments: opposed 2 (some lines and columns)
Crystal: 38 atoms, lattice volume = 433.854 Å³
Starting moments: Σ|m| = 38 μB on 38 of 38 sites
SCF iter   1: F=-38462.153218 eV  dr2=5.89e1  M=0.000 μB ∫|m|=5.137 μB
SCF iter   2: F=-38482.372349 eV  dr2=1.89e1  M=0.000 μB ∫|m|=4.129 μB
SCF iter  10: F=-38489.455488 eV  dr2=2.46e-5  M=0.000 μB ∫|m|=0.188 μB
SCF iter  19: F=-38489.457100 eV  dr2=9.43e-11  M=0.000 μB ∫|m|=0.000 μB
SCF converged after 19 iterations
Magnetization: 0.0000 μB (126.0000 up, 126.0000 down)
Absolute magnetization: 0.0000 μB (∫|ρ↑−ρ↓|, with the PAW one-centre terms)
E sigma→0 (E₀):  -38489.457100 eV
